# A search for the voltage window for F1-1: Cs5K5Rb6Tl5Au6Cl18F9

Its self-consistent runs, the preliminary ones and those for corrections included. Energies and band edges depend on the cutoff and k-points, and different programs and functionals share no zero
| Program | Functional | Cutoff (eV) | Cell | Å³/atom | k-points | Energy (eV) | Pressure (GPa) | Largest force (eV/Å) |
| --- | --- | --- | --- | --- | --- | --- | --- | --- |
| VASP | r2scan+rvv10 (spin) | 500 | Cs1Cl1 | 35.569 | 10 | −36.63192 |  | 0.0000 |
| VASP | r2scan+rvv10 | 600 | Cs1Cl1 | 34.076 | 8 | −36.64031 | 0.041 | 0.0000 |
| VASP | r2scan+rvv10 | 600 | Cs1Cl1 | 34.076 | 20 | −36.64027 | 0.075 | 0.0000 |
| VASP | r2scan+rvv10 (spin) | 500 | K1Cl1 | 31.008 | 8 | −18.44474 |  | 0.0000 |
| VASP | r2scan+rvv10 | 600 | K1Cl1 | 30.236 | 8 | −18.45050 | 0.006 | 0.0000 |
| VASP | r2scan+rvv10 | 600 | K1Cl1 | 30.236 | 20 | −18.45070 | 0.048 | 0.0000 |
| VASP | r2scan+rvv10 (spin) | 500 | Rb1Cl1 | 30.487 | 10 | −26.13066 |  | 0.0000 |
| VASP | r2scan+rvv10 | 600 | Rb1Cl1 | 29.433 | 8 | −26.13738 | 0.025 | 0.0000 |
| VASP | r2scan+rvv10 | 600 | Rb1Cl1 | 29.433 | 28 | −26.13756 | 0.069 | 0.0000 |
| VASP | r2scan+rvv10 (spin) | 500 | Tl1Cl1 | 28.254 | 10 | −60.75254 |  | 0.0000 |
| VASP | r2scan+rvv10 | 600 | Tl1Cl1 | 27.256 | 8 | −60.76780 | 0.035 | 0.0000 |
| VASP | r2scan+rvv10 | 600 | Tl1Cl1 | 27.256 | 28 | −60.76050 | 0.161 | 0.0000 |
| VASP | r2scan+rvv10 (spin) | 500 | Cs24Tl8Cl48 | 35.585 | 3 | −1473.75377 |  | 0.1040 |
| VASP | r2scan+rvv10 | 600 | Cs24Tl8Cl48 | 33.835 | 2 | −1474.17824 | 0.015 | 0.0036 |
| VASP | r2scan+rvv10 | 600 | Cs24Tl8Cl48 | 33.835 | 5 | −1474.23600 | 0.048 | 0.0089 |
| VASP | r2scan+rvv10 (spin) | 500 | K8Tl4F20 | 15.714 | 6 | −416.19627 |  | 0.0569 |
| VASP | r2scan+rvv10 | 600 | K8Tl4F20 | 15.334 | 5 | −416.13934 | 0.049 | 0.0068 |
| VASP | r2scan+rvv10 | 600 | K8Tl4F20 | 15.334 | 16 | −416.14066 | 0.013 | 0.0072 |
| VASP | r2scan+rvv10 (spin) | 500 | Rb1Cl1 | 36.084 | 8 | −26.12473 |  | 0.0000 |
| VASP | r2scan+rvv10 | 600 | Rb1Cl1 | 35.163 | 8 | −26.12952 | 0.007 | 0.0000 |
| VASP | r2scan+rvv10 | 600 | Rb1Cl1 | 35.163 | 20 | −26.12961 | 0.046 | 0.0000 |
| VASP | r2scan+rvv10 (spin) | 500 | K1Cs2Tl1F6 | 20.724 | 4 | −157.40246 |  | 0.0082 |
| VASP | r2scan+rvv10 | 600 | K1Cs2Tl1F6 | 20.221 | 3 | −157.37076 | 0.023 | 0.0014 |
| VASP | r2scan+rvv10 | 600 | K1Cs2Tl1F6 | 20.221 | 10 | −157.37086 | 0.014 | 0.0011 |
| VASP | r2scan+rvv10 (spin) | 500 | Rb12Tl4Cl24 | 31.671 | 4 | −610.80005 |  | 0.0464 |
| VASP | r2scan+rvv10 | 600 | Rb12Tl4Cl24 | 30.688 | 3 | −610.92139 | 0.014 | 0.0084 |
| VASP | r2scan+rvv10 | 600 | Rb12Tl4Cl24 | 30.688 | 10 | −610.92595 | 0.062 | 0.0092 |
| VASP | r2scan+rvv10 (spin) | 500 | K1Rb5Cl6 | 35.331 | 8 | −149.03335 |  | 0.0088 |
| VASP | r2scan+rvv10 | 600 | K1Rb5Cl6 | 34.331 | 4 | −149.06590 | 0.011 | 0.0009 |
| VASP | r2scan+rvv10 | 600 | K1Rb5Cl6 | 34.331 | 22 | −149.06649 | 0.047 | 0.0018 |
| VASP | r2scan+rvv10 (spin) | 500 | K5Tl1Cl6 | 31.575 | 8 | −152.89512 |  | 0.0205 |
| VASP | r2scan+rvv10 | 600 | K5Tl1Cl6 | 30.562 | 5 | −152.94110 | 0.045 | 0.0065 |
| VASP | r2scan+rvv10 | 600 | K5Tl1Cl6 | 30.562 | 24 | −152.94004 | 0.064 | 0.0047 |
| VASP | r2scan+rvv10 (spin) | 500 | K1Rb3Cl4 | 34.998 | 8 | −96.78106 |  | 0.0166 |
| VASP | r2scan+rvv10 | 600 | K1Rb3Cl4 | 33.928 | 6 | −96.80374 | 0.006 | 0.0010 |
| VASP | r2scan+rvv10 | 600 | K1Rb3Cl4 | 33.928 | 21 | −96.80528 | 0.055 | 0.0028 |
| VASP | r2scan+rvv10 (spin) | 500 | K4Tl1Cl5 | 31.644 | 6 | −134.46075 |  | 0.0063 |
| VASP | r2scan+rvv10 | 600 | K4Tl1Cl5 | 30.612 | 6 | −134.49790 | 0.024 | 0.0012 |
| VASP | r2scan+rvv10 | 600 | K4Tl1Cl5 | 30.612 | 15 | −134.49198 | 0.077 | 0.0022 |
| VASP | r2scan+rvv10 (spin) | 500 | Cs8Tl4Cl20 | 33.071 | 3 | −590.20829 |  | 0.0332 |
| VASP | r2scan+rvv10 | 600 | Cs8Tl4Cl20 | 31.989 | 3 | −590.30486 | 0.027 | 0.0058 |
| VASP | r2scan+rvv10 | 600 | Cs8Tl4Cl20 | 31.989 | 10 | −590.30925 | 0.069 | 0.0064 |
| VASP | r2scan+rvv10 (spin) | 500 | Tl1Rb5Cl6 | 35.616 | 8 | −191.30350 |  | 0.0139 |
| VASP | r2scan+rvv10 | 600 | Tl1Rb5Cl6 | 34.597 | 4 | −191.33726 | 0.011 | 0.0011 |
| VASP | r2scan+rvv10 | 600 | Tl1Rb5Cl6 | 34.597 | 22 | −191.33714 | 0.050 | 0.0011 |
| VASP | r2scan+rvv10 (spin) | 500 | Cs11Tl6Cl29 | 33.209 | 4 | −848.37214 |  | 0.2057 |
| VASP | r2scan+rvv10 | 600 | Cs11Tl6Cl29 | 31.398 | 4 | −848.72001 | −0.039 | 0.0138 |
| VASP | r2scan+rvv10 | 600 | Cs11Tl6Cl29 | 31.398 | 9 | −848.72420 | 0.015 | 0.0146 |
| VASP | r2scan+rvv10 (spin) | 500 | K2Rb4Tl2F12 | 19.574 | 8 | −272.55321 |  | 0.0869 |
| VASP | r2scan+rvv10 | 600 | K2Rb4Tl2F12 | 19.141 | 5 | −272.49739 | 0.001 | 0.0041 |
| VASP | r2scan+rvv10 | 600 | K2Rb4Tl2F12 | 19.141 | 22 | −272.49731 | 0.007 | 0.0042 |
